# A search for the first reaction for F2-407: Zn5Fe5Co5Br24O3

Its self-consistent runs, the preliminary ones and those for corrections included. Energies and band edges depend on the cutoff and k-points, and different programs and functionals share no zero
| Program | Functional | Cutoff (eV) | Cell | Å³/atom | k-points | Energy (eV) | Pressure (GPa) | Largest force (eV/Å) |
| --- | --- | --- | --- | --- | --- | --- | --- | --- |
| VASP | r2scan+rvv10 (spin) | 500 | Co1Br2 | 25.939 | 12 | −41.90382 |  | 0.0261 |
| VASP | r2scan+rvv10 (spin) | 600 | Co1Br2 | 24.451 | 12 | −41.95502 | −0.033 | 0.0028 |
| VASP | r2scan+rvv10 | 500 | Co1Br2 | 24.451 | 12 | −40.50847 |  | 0.7872 |
| VASP | r2scan+rvv10 (spin) | 500 | Co1Br2 | 24.451 | 12 | −41.91760 |  | 0.0022 |
| VASP | r2scan+rvv10 (spin) | 500 | Co2Br4 | 24.451 | 13 | −83.82967 |  | 0.0178 |
| VASP | r2scan+rvv10 (spin) | 500 | Co1Br2 | 24.451 | 14 | −41.91975 |  | 0.0021 |
| VASP | r2scan+rvv10 (spin) | 500 | Co2Br4 | 24.451 | 7 | −83.84772 |  | 0.0096 |
| VASP | r2scan+rvv10 (spin) | 500 | Co2Br4 | 24.451 | 16 | −83.82930 |  | 0.0165 |
| VASP | r2scan+rvv10 (spin) | 600 | Co2Br4 | 24.451 | 25 | −83.92228 | −0.144 | 0.0092 |
| VASP | r2scan+rvv10 (spin) | 500 | Fe1Br2 | 27.953 | 21 | −43.25956 |  | 0.1040 |
| VASP | r2scan+rvv10 (spin) | 600 | Fe1Br2 | 25.204 | 34 | −43.48285 | −0.083 | 0.0092 |
| VASP | r2scan+rvv10 (spin) | 600 | Fe1Br2 | 25.177 | 21 | −43.47903 | −0.070 | 0.0049 |
| VASP | r2scan+rvv10 (spin) | 600 | Fe1Br2 | 25.177 | 78 | −43.35468 | −0.885 | 0.0967 |
| VASP | r2scan+rvv10 | 500 | Fe1Br2 | 25.177 | 53 | −41.77652 |  | 1.3097 |
| VASP | r2scan+rvv10 (spin) | 500 | Fe1Br2 | 25.177 | 53 | −43.29025 |  | 0.0918 |
| VASP | r2scan+rvv10 (spin) | 500 | Fe2Br4 | 25.177 | 30 | −86.85153 |  | 0.0278 |
| VASP | r2scan+rvv10 (spin) | 500 | Fe2Br4 | 25.177 | 46 | −86.80545 |  | 0.1073 |
| VASP | r2scan+rvv10 (spin) | 500 | Fe2Br4 | 25.177 | 32 | −86.57843 |  | 0.0852 |
| VASP | r2scan+rvv10 (spin) | 500 | Fe1Br2 | 25.177 | 60 | −43.28618 |  | 0.0898 |
| VASP | r2scan+rvv10 (spin) | 500 | Fe2Br4 | 25.177 | 34 | −86.43829 |  | 0.0760 |
| VASP | r2scan+rvv10 (spin) | 500 | Fe1Br2 | 25.177 | 60 | −43.28943 |  | 0.0910 |
| VASP | r2scan+rvv10 (spin) | 500 | Fe2Br4 | 25.177 | 50 | −86.84550 |  | 0.0437 |
| VASP | r2scan+rvv10 (spin) | 500 | Fe4Br8 | 25.177 | 20 | −173.61436 |  | 0.1052 |
| VASP | r2scan+rvv10 (spin) | 500 | Fe1Br2 | 25.177 | 57 | −43.29337 |  | 0.0927 |
| VASP | r2scan+rvv10 (spin) | 600 | Fe2Br4 | 25.072 | 11 | −86.92992 | 0.058 | 0.0086 |
| VASP | r2scan+rvv10 (spin) | 600 | Fe2Br4 | 25.068 | 14 | −86.96673 | −0.043 | 0.0012 |
| VASP | r2scan+rvv10 (spin) | 600 | Fe2Br4 | 25.068 | 46 | −86.56007 | −0.333 | 0.0472 |
| VASP | r2scan+rvv10 (spin) | 600 | Fe2Br4 | 25.068 | 91 | −86.56278 | −0.345 | 0.0470 |
| VASP | r2scan+rvv10 (spin) | 600 | Fe2Br4 | 25.128 | 91 | −86.94510 | −0.029 | 0.0085 |
| VASP | r2scan+rvv10 (spin) | 500 | Fe1Br2 | 27.953 | 53 | −43.25395 |  | 0.1001 |
| VASP | r2scan+rvv10 (spin) | 500 | Fe2Br4 | 27.953 | 34 | −86.35913 |  | 0.1101 |
| VASP | r2scan+rvv10 (spin) | 500 | Fe1Br2 | 27.953 | 60 | −43.25279 |  | 0.1001 |
| VASP | r2scan+rvv10 (spin) | 500 | Zn16Br32 | 32.265 | 3 | −602.11630 |  | 0.0382 |
| VASP | r2scan+rvv10 | 600 | Zn16Br32 | 28.784 | 3 | −602.57781 | 0.052 | 0.0067 |
| VASP | r2scan+rvv10 | 600 | Zn16Br32 | 28.829 | 3 | −602.57741 | −0.012 | 0.0020 |
| VASP | r2scan+rvv10 | 600 | Zn16Br32 | 28.829 | 5 | −602.65208 | 0.023 | 0.0067 |
| VASP | r2scan+rvv10 (spin) | 500 | Fe1Co1 | 11.441 | 19 | −29.52657 |  | 0.0000 |
| VASP | r2scan+rvv10 (spin) | 600 | Fe1Co1 | 11.267 | 40 | −29.61465 | 0.465 | 0.0000 |
| VASP | r2scan+rvv10 | 500 | Fe1Co1 | 11.267 | 85 | −27.00465 |  | 0.0000 |
| VASP | r2scan+rvv10 (spin) | 500 | Fe1Co1 | 11.267 | 85 | −29.52119 |  | 0.0000 |
| VASP | r2scan+rvv10 (spin) | 500 | Fe2Co2 | 11.267 | 45 | −57.33778 |  | 0.0000 |
| VASP | r2scan+rvv10 (spin) | 500 | Fe2Co2 | 11.267 | 189 | −57.02414 |  | 0.0000 |
| VASP | r2scan+rvv10 (spin) | 500 | Fe2Co2 | 11.267 | 115 | −57.51061 |  | 1.0443 |
| VASP | r2scan+rvv10 (spin) | 500 | Fe4Co4 | 11.267 | 65 | −114.41456 |  | 0.0000 |
| VASP | r2scan+rvv10 (spin) | 500 | Fe4Co4 | 11.267 | 65 | −118.08455 |  | 0.0000 |
| VASP | r2scan+rvv10 (spin) | 600 | Fe1Co1 | 11.267 | 168 | −29.61824 | 0.416 | 0.0000 |
| VASP | r2scan+rvv10 (spin) | 500 | Fe6O8 | 10.751 | 4 | −159.30043 |  | 0.0158 |
| VASP | r2scan+rvv10 (spin) | 600 | Fe6O8 | 10.684 | 8 | −159.68650 | 0.069 | 0.0109 |
| VASP | r2scan+rvv10 | 500 | Fe6O8 | 10.684 | 10 | −150.12415 |  | 0.5139 |
| VASP | r2scan+rvv10 (spin) | 500 | Fe6O8 | 10.684 | 10 | −159.29487 |  | 0.0166 |
| VASP | r2scan+rvv10 (spin) | 500 | Fe6O8 | 10.684 | 18 | −159.90878 |  | 0.4779 |
| VASP | r2scan+rvv10 (spin) | 500 | Fe6O8 | 10.684 | 10 | −160.63191 |  | 0.5359 |
| VASP | r2scan+rvv10 (spin) | 600 | Fe6O8 | 10.322 | 8 | −161.19161 | 0.024 | 0.0008 |
| VASP | r2scan+rvv10 (spin) | 600 | Fe6O8 | 10.322 | 20 | −161.19141 | −0.155 | 0.0283 |
| VASP | r2scan+rvv10 (spin) | 500 | Co1Br2 | 27.670 | 21 | −41.87142 |  | 0.0105 |
| VASP | r2scan+rvv10 (spin) | 600 | Co1Br2 | 24.403 | 18 | −41.95515 | −0.082 | 0.0071 |
| VASP | r2scan+rvv10 (spin) | 600 | Co1Br2 | 24.368 | 18 | −41.95374 | 0.041 | 0.0013 |
| VASP | r2scan+rvv10 | 500 | Co1Br2 | 24.368 | 21 | −40.49666 |  | 0.7945 |
| VASP | r2scan+rvv10 (spin) | 500 | Co1Br2 | 24.368 | 21 | −41.91926 |  | 0.0030 |
| VASP | r2scan+rvv10 (spin) | 500 | Co2Br4 | 24.368 | 18 | −83.82878 |  | 0.0180 |
| VASP | r2scan+rvv10 (spin) | 500 | Co1Br2 | 24.368 | 21 | −41.91989 |  | 0.0033 |
| VASP | r2scan+rvv10 (spin) | 500 | Co2Br4 | 24.368 | 12 | −83.84573 |  | 0.0102 |
| VASP | r2scan+rvv10 (spin) | 500 | Co1Br2 | 24.368 | 21 | −41.91866 |  | 0.0033 |
| VASP | r2scan+rvv10 (spin) | 500 | Co2Br4 | 24.368 | 20 | −83.82981 |  | 0.0153 |
| VASP | r2scan+rvv10 (spin) | 500 | Co1Br2 | 24.368 | 26 | −41.91823 |  | 0.0017 |
| VASP | r2scan+rvv10 (spin) | 600 | Co2Br4 | 24.172 | 9 | −83.92082 | −0.038 | 0.0020 |
| VASP | r2scan+rvv10 (spin) | 600 | Co2Br4 | 24.172 | 50 | −83.92271 | 0.018 | 0.0023 |
| VASP | r2scan+rvv10 (spin) | 500 | Co1Br2 | 27.670 | 53 | −41.87150 |  | 0.0114 |
| VASP | r2scan+rvv10 (spin) | 500 | Co2Br4 | 27.670 | 34 | −83.72855 |  | 0.0090 |
| VASP | r2scan+rvv10 (spin) | 500 | Co1Br2 | 27.670 | 60 | −41.87136 |  | 0.0106 |
| VASP | r2scan+rvv10 (spin) | 500 | Fe1Br2 | 27.713 | 12 | −43.23833 |  | 0.0829 |
| VASP | r2scan+rvv10 (spin) | 600 | Fe1Br2 | 24.660 | 24 | −43.35146 | 0.010 | 0.0027 |
| VASP | r2scan+rvv10 (spin) | 600 | Fe1Br2 | 24.644 | 24 | −43.35137 | 0.007 | 0.0002 |
| VASP | r2scan+rvv10 | 500 | Fe1Br2 | 24.644 | 31 | −41.86005 |  | 1.3206 |
| VASP | r2scan+rvv10 (spin) | 500 | Fe1Br2 | 24.644 | 31 | −43.30687 |  | 0.0009 |
| VASP | r2scan+rvv10 (spin) | 500 | Fe2Br4 | 24.644 | 43 | −86.82554 |  | 0.0683 |
| VASP | r2scan+rvv10 (spin) | 500 | Fe1Br2 | 24.644 | 38 | −43.30623 |  | 0.0004 |
| VASP | r2scan+rvv10 (spin) | 500 | Fe2Br4 | 24.644 | 19 | −86.61919 |  | 0.0047 |
| VASP | r2scan+rvv10 (spin) | 500 | Fe2Br4 | 24.644 | 39 | −86.46294 |  | 0.0678 |
| VASP | r2scan+rvv10 (spin) | 500 | Fe1Br2 | 24.640 | 47 | −43.28782 |  | 0.0412 |
| VASP | r2scan+rvv10 (spin) | 500 | Fe1Br2 | 24.644 | 24 | −43.29173 |  | 0.0047 |
| VASP | r2scan+rvv10 (spin) | 500 | Fe1Br2 | 24.640 | 47 | −43.28959 |  | 0.0386 |
| VASP | r2scan+rvv10 (spin) | 500 | Fe2Br4 | 24.640 | 38 | −86.84457 |  | 0.0887 |
| VASP | r2scan+rvv10 (spin) | 500 | Fe2Br4 | 24.640 | 38 | −86.83941 |  | 0.0341 |
| VASP | r2scan+rvv10 (spin) | 600 | Fe2Br4 | 25.026 | 13 | −86.94225 | −0.031 | 0.0109 |
| VASP | r2scan+rvv10 (spin) | 600 | Fe2Br4 | 24.994 | 23 | −86.96816 | 0.016 | 0.0040 |
| VASP | r2scan+rvv10 (spin) | 600 | Fe2Br4 | 25.026 | 40 | −86.57708 | −0.447 | 0.1206 |
| VASP | r2scan+rvv10 (spin) | 600 | Fe2Br4 | 25.026 | 85 | −86.94349 | 0.134 | 0.0102 |
| VASP | r2scan+rvv10 (spin) | 600 | Fe2Br4 | 24.994 | 68 | −86.96907 | 0.155 | 0.0032 |
| VASP | r2scan+rvv10 (spin) | 500 | Fe1Br2 | 27.713 | 28 | −43.25767 |  | 0.0823 |
| VASP | r2scan+rvv10 (spin) | 500 | Fe2Br4 | 27.713 | 34 | −86.74736 |  | 0.0643 |
| VASP | r2scan+rvv10 (spin) | 500 | Fe1Br2 | 27.713 | 29 | −43.26091 |  | 0.0846 |
| VASP | r2scan+rvv10 (spin) | 500 | Fe1Br2 | 24.994 | 56 | −43.28435 |  | 0.0620 |
| VASP | r2scan+rvv10 (spin) | 500 | Fe2Br4 | 24.994 | 28 | −86.85393 |  | 0.0086 |
| VASP | r2scan+rvv10 (spin) | 500 | Fe1Br2 | 24.994 | 56 | −43.41373 |  | 0.0892 |
| VASP | r2scan+rvv10 (spin) | 500 | Fe2Br4 | 24.994 | 28 | −86.82930 |  | 0.0751 |
| VASP | r2scan+rvv10 (spin) | 500 | Fe2Br4 | 24.994 | 28 | −86.85354 |  | 0.0049 |
| VASP | r2scan+rvv10 (spin) | 500 | Fe2Br4 | 24.994 | 28 | −86.85026 |  | 0.0504 |
| VASP | r2scan+rvv10 (spin) | 500 | Fe2Br4 | 24.994 | 28 | −86.85166 |  | 0.0444 |
| VASP | r2scan+rvv10 (spin) | 600 | Fe2Br4 | 25.004 | 23 | −86.96786 | −0.011 | 0.0075 |
| VASP | r2scan+rvv10 (spin) | 600 | Fe2Br4 | 25.004 | 68 | −86.96889 | 0.120 | 0.0085 |
| VASP | r2scan+rvv10 (spin) | 500 | Co4Fe3 | 11.392 | 15 | −102.34372 |  | 0.2211 |
| VASP | r2scan+rvv10 (spin) | 600 | Co4Fe3 | 11.193 | 21 | −102.79098 | 0.236 | 0.0144 |
| VASP | r2scan+rvv10 | 500 | Co4Fe3 | 11.193 | 40 | −94.14647 |  | 0.0155 |
| VASP | r2scan+rvv10 (spin) | 500 | Co4Fe3 | 11.193 | 40 | −102.43552 |  | 0.0932 |
| VASP | r2scan+rvv10 (spin) | 500 | Co4Fe3 | 11.193 | 40 | −100.72948 |  | 0.7943 |
| VASP | r2scan+rvv10 (spin) | 500 | Co4Fe3 | 11.193 | 40 | −99.20330 |  | 0.9741 |
| VASP | r2scan+rvv10 (spin) | 500 | Co4Fe3 | 11.193 | 40 | −100.72038 |  | 0.2774 |
| VASP | r2scan+rvv10 (spin) | 500 | Co4Fe3 | 11.193 | 40 | −102.43552 |  | 0.0964 |
| VASP | r2scan+rvv10 (spin) | 500 | Co8Fe6 | 11.193 | 51 | −198.19064 |  | 0.2708 |
| VASP | r2scan+rvv10 (spin) | 500 | Co4Fe3 | 11.193 | 51 | −102.45647 |  | 0.0573 |
| VASP | r2scan+rvv10 (spin) | 500 | Co8Fe6 | 11.193 | 28 | −203.58540 |  | 0.5547 |
| VASP | r2scan+rvv10 (spin) | 500 | Co8Fe6 | 11.193 | 51 | −198.39529 |  | 0.3334 |
| VASP | r2scan+rvv10 (spin) | 600 | Co4Fe3 | 11.193 | 72 | −102.80387 | 0.191 | 0.0342 |
| VASP | r2scan+rvv10 (spin) | 500 | Fe6O8 | 10.750 | 4 | −159.30087 |  | 0.0316 |
| VASP | r2scan+rvv10 (spin) | 600 | Fe6O8 | 10.683 | 8 | −159.68686 | −0.017 | 0.0126 |
| VASP | r2scan+rvv10 | 500 | Fe6O8 | 10.683 | 10 | −150.12863 |  | 0.5131 |
| VASP | r2scan+rvv10 (spin) | 500 | Fe6O8 | 10.683 | 10 | −159.29548 |  | 0.0145 |
| VASP | r2scan+rvv10 (spin) | 500 | Fe6O8 | 10.683 | 18 | −159.90998 |  | 0.4771 |
| VASP | r2scan+rvv10 (spin) | 500 | Fe6O8 | 10.683 | 10 | −160.63378 |  | 0.5348 |
| VASP | r2scan+rvv10 (spin) | 600 | Fe6O8 | 10.308 | 8 | −161.18988 | 0.268 | 0.0123 |
| VASP | r2scan+rvv10 (spin) | 600 | Fe6O8 | 10.308 | 20 | −161.19235 | 0.135 | 0.0396 |
| VASP | r2scan+rvv10 (spin) | 500 | Ca10F5 | 28.522 | 6 | −161.09037 |  | 0.1512 |
| VASP | r2scan+rvv10 (spin) | 600 | Ca10F5 | 28.144 | 13 | −161.16104 | 0.006 | 0.0228 |
| VASP | r2scan+rvv10 | 500 | Ca10F5 | 28.144 | 21 | −160.84784 |  | 0.0877 |
| VASP | r2scan+rvv10 (spin) | 500 | Ca10F5 | 28.144 | 21 | −161.13145 |  | 0.0386 |
| VASP | r2scan+rvv10 (spin) | 600 | Ca10F5 | 28.144 | 36 | −161.15323 | −0.014 | 0.0402 |
| VASP | r2scan+rvv10 (spin) | 500 | Ca2F6 | 11.819 | 18 | −65.28829 |  | 0.0969 |
| VASP | r2scan+rvv10 (spin) | 600 | Ca2F6 | 11.754 | 32 | −65.27925 | −0.020 | 0.0066 |
| VASP | r2scan+rvv10 | 500 | Ca2F6 | 11.754 | 48 | −65.31796 |  | 0.0133 |
| VASP | r2scan+rvv10 (spin) | 500 | Ca2F6 | 11.754 | 48 | −65.28390 |  | 0.0110 |
| VASP | r2scan+rvv10 (spin) | 500 | Ca2F6 | 11.754 | 48 | −65.28541 |  | 0.0081 |
| VASP | r2scan+rvv10 (spin) | 500 | Ca2F6 | 11.754 | 48 | −65.31796 |  | 0.0141 |
| VASP | r2scan+rvv10 (spin) | 500 | Ca4F12 | 11.754 | 42 | −130.63603 |  | 0.0121 |
| VASP | r2scan+rvv10 (spin) | 500 | Ca2F6 | 11.754 | 53 | −65.28646 |  | 0.0108 |
| VASP | r2scan+rvv10 (spin) | 500 | Ca4F12 | 11.754 | 28 | −130.64431 |  | 0.0169 |
| VASP | r2scan+rvv10 | 600 | Ca2F6 | 11.754 | 138 | −65.28955 | −0.586 | 0.0094 |
| VASP | r2scan+rvv10 (spin) | 500 | Ca1F2 | 13.533 | 10 | −30.16720 |  | 0.0000 |
| VASP | r2scan+rvv10 | 600 | Ca1F2 | 13.219 | 8 | −30.17696 | 0.033 | 0.0000 |
| VASP | r2scan+rvv10 | 600 | Ca1F2 | 13.219 | 29 | −30.17707 | 0.015 | 0.0000 |
| VASP | r2scan+rvv10 (spin) | 500 | Ca4F8 | 12.305 | 12 | −120.42224 |  | 0.0464 |
| VASP | r2scan+rvv10 | 600 | Ca4F8 | 12.062 | 10 | −120.42164 | −0.067 | 0.0078 |
| VASP | r2scan+rvv10 | 600 | Ca4F8 | 12.062 | 36 | −120.42181 | −0.010 | 0.0057 |
| VASP | r2scan+rvv10 (spin) | 500 | Ca2F4 | 15.940 | 12 | −59.77253 |  | 0.0643 |
| VASP | r2scan+rvv10 | 600 | Ca2F4 | 15.615 | 9 | −59.76114 | 0.026 | 0.0021 |
| VASP | r2scan+rvv10 | 600 | Ca2F4 | 15.615 | 33 | −59.76117 | 0.016 | 0.0021 |
| VASP | r2scan+rvv10 (spin) | 500 | Ca2Br2F2 | 21.123 | 12 | −75.09270 |  | 0.0516 |
| VASP | r2scan+rvv10 | 600 | Ca2Br2F2 | 19.826 | 9 | −75.14877 | 0.010 | 0.0030 |
| VASP | r2scan+rvv10 | 600 | Ca2Br2F2 | 19.793 | 9 | −75.14811 | 0.035 | 0.0021 |
| VASP | r2scan+rvv10 | 600 | Ca2Br2F2 | 19.793 | 30 | −75.14849 | 0.029 | 0.0019 |
| VASP | r2scan+rvv10 (spin) | 500 | Ca2Fe2F8 | 12.976 | 8 | −115.67711 |  | 0.1148 |
| VASP | r2scan+rvv10 (spin) | 600 | Ca2Fe2F8 | 12.823 | 6 | −115.78112 | 0.004 | 0.0088 |
| VASP | r2scan+rvv10 | 500 | Ca2Fe2F8 | 12.823 | 8 | −110.74814 |  | 0.6218 |
| VASP | r2scan+rvv10 (spin) | 500 | Ca2Fe2F8 | 12.823 | 8 | −115.68527 |  | 0.0253 |
| VASP | r2scan+rvv10 (spin) | 500 | Ca2Fe2F8 | 12.823 | 8 | −115.68307 |  | 0.0379 |
| VASP | r2scan+rvv10 (spin) | 500 | Ca4Fe4F16 | 12.823 | 6 | −231.35873 |  | 0.0199 |
| VASP | r2scan+rvv10 (spin) | 600 | Ca2Fe2F8 | 12.823 | 20 | −115.78353 | 0.058 | 0.0100 |
| VASP | r2scan+rvv10 (spin) | 500 | Co1Br2 | 26.897 | 10 | −41.88705 |  | 0.0210 |
| VASP | r2scan+rvv10 (spin) | 600 | Co1Br2 | 24.509 | 8 | −41.95615 | 0.004 | 0.0004 |
| VASP | r2scan+rvv10 (spin) | 600 | Co1Br2 | 24.420 | 8 | −41.95649 | −0.012 | 0.0053 |
| VASP | r2scan+rvv10 | 500 | Co1Br2 | 24.420 | 10 | −40.48097 |  | 0.7549 |
| VASP | r2scan+rvv10 (spin) | 500 | Co1Br2 | 24.420 | 10 | −41.91906 |  | 0.0059 |
| VASP | r2scan+rvv10 (spin) | 500 | Co2Br4 | 24.420 | 13 | −83.82383 |  | 0.0160 |
| VASP | r2scan+rvv10 (spin) | 500 | Co2Br4 | 24.420 | 8 | −83.84572 |  | 0.0113 |
| VASP | r2scan+rvv10 (spin) | 500 | Co1Br2 | 24.420 | 16 | −41.91915 |  | 0.0057 |
| VASP | r2scan+rvv10 (spin) | 500 | Co2Br4 | 24.420 | 21 | −83.82921 |  | 0.0129 |
| VASP | r2scan+rvv10 (spin) | 500 | Co1Br2 | 24.420 | 20 | −41.91956 |  | 0.0063 |
| VASP | r2scan+rvv10 (spin) | 600 | Co2Br4 | 24.420 | 20 | −83.92029 | −0.023 | 0.0118 |
| VASP | r2scan+rvv10 (spin) | 500 | Co1Br2 | 26.897 | 28 | −41.88734 |  | 0.0207 |
| VASP | r2scan+rvv10 (spin) | 500 | Co2Br4 | 26.897 | 36 | −83.76094 |  | 0.0405 |
| VASP | r2scan+rvv10 (spin) | 500 | Fe1Br2 | 26.829 | 10 | −43.28601 |  | 0.0400 |
| VASP | r2scan+rvv10 (spin) | 600 | Fe1Br2 | 24.727 | 16 | −43.35136 | −0.005 | 0.0005 |
| VASP | r2scan+rvv10 (spin) | 600 | Fe1Br2 | 24.581 | 16 | −43.35106 | 0.062 | 0.0003 |
| VASP | r2scan+rvv10 | 500 | Fe1Br2 | 24.581 | 28 | −41.86503 |  | 1.3171 |
| VASP | r2scan+rvv10 (spin) | 500 | Fe1Br2 | 24.581 | 28 | −43.30194 |  | 0.0010 |
| VASP | r2scan+rvv10 (spin) | 500 | Fe2Br4 | 24.581 | 46 | −86.81966 |  | 0.0678 |
| VASP | r2scan+rvv10 (spin) | 500 | Fe1Br2 | 24.581 | 35 | −43.31137 |  | 0.0064 |
| VASP | r2scan+rvv10 (spin) | 500 | Fe2Br4 | 24.581 | 16 | −86.60872 |  | 0.0038 |
| VASP | r2scan+rvv10 (spin) | 500 | Fe2Br4 | 24.581 | 42 | −86.82202 |  | 0.0686 |
| VASP | r2scan+rvv10 (spin) | 500 | Fe1Br2 | 24.577 | 34 | −43.28760 |  | 0.0448 |
| VASP | r2scan+rvv10 (spin) | 500 | Fe1Br2 | 24.581 | 16 | −43.29142 |  | 0.0044 |
| VASP | r2scan+rvv10 (spin) | 500 | Fe1Br2 | 24.577 | 34 | −43.28902 |  | 0.0425 |
| VASP | r2scan+rvv10 (spin) | 500 | Fe2Br4 | 24.577 | 20 | −86.44982 |  | 0.0423 |
| VASP | r2scan+rvv10 (spin) | 500 | Fe2Br4 | 24.577 | 20 | −86.80451 |  | 0.0398 |
| VASP | r2scan+rvv10 (spin) | 600 | Fe2Br4 | 25.364 | 13 | −86.96359 | −0.074 | 0.0085 |
| VASP | r2scan+rvv10 (spin) | 600 | Fe2Br4 | 25.364 | 42 | −86.96396 | −0.080 | 0.0085 |
| VASP | r2scan+rvv10 (spin) | 500 | Fe1Co1 | 11.238 | 30 | −29.50171 |  | 0.0000 |
| VASP | r2scan+rvv10 (spin) | 600 | Fe1Co1 | 11.275 | 90 | −29.62016 | −0.062 | 0.0000 |
| VASP | r2scan+rvv10 | 500 | Fe1Co1 | 11.275 | 168 | −27.00294 |  | 0.0000 |
| VASP | r2scan+rvv10 (spin) | 500 | Fe1Co1 | 11.275 | 168 | −29.51557 |  | 0.0000 |
| VASP | r2scan+rvv10 (spin) | 500 | Fe2Co2 | 11.275 | 102 | −57.33475 |  | 0.0000 |
| VASP | r2scan+rvv10 (spin) | 500 | Fe1Co1 | 11.275 | 201 | −29.51371 |  | 0.0000 |
| VASP | r2scan+rvv10 (spin) | 500 | Fe2Co2 | 11.275 | 160 | −57.02420 |  | 0.0000 |
| VASP | r2scan+rvv10 (spin) | 500 | Fe1Co1 | 11.275 | 180 | −29.51478 |  | 0.0000 |
| VASP | r2scan+rvv10 (spin) | 500 | Fe2Co2 | 11.275 | 180 | −57.50627 |  | 1.0326 |
| VASP | r2scan+rvv10 (spin) | 500 | Fe1Co1 | 11.275 | 180 | −29.51688 |  | 0.0000 |
| VASP | r2scan+rvv10 (spin) | 500 | Fe4Co4 | 11.275 | 93 | −114.41502 |  | 0.0000 |
| VASP | r2scan+rvv10 (spin) | 500 | Fe4Co4 | 11.275 | 93 | −118.05491 |  | 0.0000 |
| VASP | r2scan+rvv10 (spin) | 600 | Fe1Co1 | 11.275 | 392 | −29.61837 | 0.271 | 0.0000 |
| VASP | r2scan+rvv10 (spin) | 500 | Fe4O6 | 10.229 | 13 | −111.10627 |  | 0.0813 |
| VASP | r2scan+rvv10 (spin) | 600 | Fe4O6 | 10.246 | 13 | −111.38241 | 0.034 | 0.0098 |
| VASP | r2scan+rvv10 (spin) | 600 | Fe4O6 | 10.246 | 32 | −111.38109 | 0.055 | 0.0086 |
| VASP | r2scan+rvv10 | 500 | Fe4O6 | 10.246 | 16 | −105.29723 |  | 0.7244 |
| VASP | r2scan+rvv10 (spin) | 500 | Fe4O6 | 10.246 | 16 | −111.11388 |  | 0.0334 |
| VASP | r2scan+rvv10 (spin) | 500 | Fe4O6 | 10.246 | 16 | −112.62923 |  | 0.1549 |
| VASP | r2scan+rvv10 (spin) | 500 | Fe4O6 | 10.246 | 16 | −112.04611 |  | 0.2179 |
| VASP | r2scan+rvv10 (spin) | 500 | Fe4O6 | 10.246 | 16 | −111.85858 |  | 0.4332 |
| VASP | r2scan+rvv10 (spin) | 500 | Fe8O12 | 10.246 | 20 | −223.94568 |  | 0.2150 |
| VASP | r2scan+rvv10 (spin) | 500 | Fe8O12 | 10.246 | 20 | −224.32247 |  | 0.3780 |
| VASP | r2scan+rvv10 (spin) | 600 | Fe4O6 | 9.866 | 6 | −113.00785 | 0.116 | 0.0032 |
| VASP | r2scan+rvv10 (spin) | 500 | Ca2Co2F8 | 12.499 | 8 | −112.66345 |  | 0.1389 |
| VASP | r2scan+rvv10 (spin) | 600 | Ca2Co2F8 | 12.290 | 6 | −112.73191 | 0.161 | 0.0087 |
| VASP | r2scan+rvv10 | 500 | Ca2Co2F8 | 12.290 | 8 | −105.96090 |  | 0.2906 |
| VASP | r2scan+rvv10 (spin) | 500 | Ca2Co2F8 | 12.290 | 8 | −112.68010 |  | 0.0243 |
| VASP | r2scan+rvv10 (spin) | 500 | Ca2Co2F8 | 12.290 | 8 | −112.68671 |  | 0.0197 |
| VASP | r2scan+rvv10 (spin) | 500 | Ca4Co4F16 | 12.290 | 20 | −225.34615 |  | 0.0270 |
| VASP | r2scan+rvv10 (spin) | 500 | Ca2Co2F8 | 12.290 | 14 | −112.67351 |  | 0.0250 |
| VASP | r2scan+rvv10 (spin) | 600 | Ca2Co2F8 | 12.290 | 24 | −112.73860 | −0.095 | 0.0109 |
| VASP | r2scan+rvv10 (spin) | 500 | Br8Fe3 | 34.688 | 8 | −157.32634 |  | 0.1524 |
| VASP | r2scan+rvv10 (spin) | 600 | Br8Fe3 | 29.388 | 8 | −157.75153 | −0.004 | 0.0129 |
| VASP | r2scan+rvv10 (spin) | 600 | Br8Fe3 | 29.345 | 8 | −157.75148 | −0.000 | 0.0013 |
| VASP | r2scan+rvv10 (spin) | 600 | Br8Fe3 | 29.345 | 24 | −157.75185 | 0.059 | 0.0027 |
| VASP | r2scan+rvv10 | 500 | Br8Fe3 | 29.345 | 12 | −150.27722 |  | 1.3253 |
| VASP | r2scan+rvv10 (spin) | 500 | Br8Fe3 | 29.345 | 12 | −157.55442 |  | 0.0068 |
| VASP | r2scan+rvv10 (spin) | 500 | Br8Fe3 | 29.345 | 12 | −157.45133 |  | 0.1709 |
| VASP | r2scan+rvv10 (spin) | 500 | Br16Fe6 | 29.345 | 8 | −315.32886 |  | 0.1545 |
| VASP | r2scan+rvv10 (spin) | 500 | Br8Fe3 | 29.345 | 13 | −157.55475 |  | 0.0073 |
| VASP | r2scan+rvv10 (spin) | 500 | Br8Fe3 | 29.345 | 12 | −157.53053 |  | 0.4487 |
| VASP | r2scan+rvv10 (spin) | 500 | Br16Fe6 | 29.345 | 6 | −315.36710 |  | 0.1517 |
| VASP | r2scan+rvv10 (spin) | 500 | Br16Fe6 | 29.345 | 6 | −314.87209 |  | 0.1358 |
| VASP | r2scan+rvv10 (spin) | 600 | Br16Fe6 | 29.049 | 4 | −315.77366 | 0.012 | 0.0148 |
| VASP | r2scan+rvv10 (spin) | 600 | Br16Fe6 | 29.078 | 6 | −315.78273 | −0.019 | 0.0057 |
| VASP | r2scan+rvv10 (spin) | 600 | Br16Fe6 | 29.078 | 13 | −315.78282 | 0.025 | 0.0052 |
| VASP | r2scan+rvv10 (spin) | 500 | Br8Fe3 | 34.688 | 13 | −157.32563 |  | 0.1520 |
| VASP | r2scan+rvv10 (spin) | 500 | Br8Fe3 | 34.688 | 13 | −157.25616 |  | 0.1159 |
| VASP | r2scan+rvv10 (spin) | 500 | Br16Fe6 | 34.688 | 8 | −314.86431 |  | 0.1633 |
| VASP | r2scan+rvv10 (spin) | 500 | Co3Fe2 | 11.357 | 18 | −72.89696 |  | 0.0546 |
| VASP | r2scan+rvv10 (spin) | 600 | Co3Fe2 | 11.151 | 21 | −73.14952 | 0.083 | 0.0026 |
| VASP | r2scan+rvv10 | 500 | Co3Fe2 | 11.151 | 60 | −67.16728 |  | 0.0397 |
| VASP | r2scan+rvv10 (spin) | 500 | Co3Fe2 | 11.151 | 60 | −72.93916 |  | 0.0220 |
| VASP | r2scan+rvv10 (spin) | 500 | Co3Fe2 | 11.151 | 60 | −71.16465 |  | 0.2733 |
| VASP | r2scan+rvv10 (spin) | 500 | Co3Fe2 | 11.151 | 60 | −71.46927 |  | 0.6108 |
| VASP | r2scan+rvv10 (spin) | 500 | Co3Fe2 | 11.151 | 60 | −71.16465 |  | 0.2712 |
| VASP | r2scan+rvv10 (spin) | 500 | Co3Fe2 | 11.151 | 60 | −71.46148 |  | 0.8993 |
| VASP | r2scan+rvv10 (spin) | 500 | Co6Fe4 | 11.151 | 62 | −141.33468 |  | 0.4890 |
| VASP | r2scan+rvv10 (spin) | 500 | Co3Fe2 | 11.151 | 65 | −72.93231 |  | 0.0169 |
| VASP | r2scan+rvv10 (spin) | 500 | Co6Fe4 | 11.151 | 40 | −144.47707 |  | 0.4966 |
| VASP | r2scan+rvv10 (spin) | 500 | Co6Fe4 | 11.151 | 62 | −141.16559 |  | 0.2783 |
| VASP | r2scan+rvv10 (spin) | 600 | Co3Fe2 | 11.151 | 87 | −73.17594 | 0.108 | 0.0183 |
| VASP | r2scan+rvv10 (spin) | 500 | Co4F12Fe2 | 11.642 | 9 | −160.77946 |  | 0.4462 |
| VASP | r2scan+rvv10 (spin) | 600 | Co4F12Fe2 | 11.601 | 9 | −161.22984 | −0.057 | 0.0065 |
| VASP | r2scan+rvv10 (spin) | 600 | Co4F12Fe2 | 11.601 | 24 | −161.23215 | 0.022 | 0.0228 |
| VASP | r2scan+rvv10 | 500 | Co4F12Fe2 | 11.601 | 12 | −149.76693 |  | 0.2463 |
| VASP | r2scan+rvv10 (spin) | 500 | Co4F12Fe2 | 11.601 | 12 | −160.99756 |  | 0.0186 |
| VASP | r2scan+rvv10 (spin) | 500 | Co4F12Fe2 | 11.601 | 12 | −161.10536 |  | 0.0402 |
| VASP | r2scan+rvv10 (spin) | 500 | Co4F12Fe2 | 11.601 | 12 | −161.14143 |  | 0.0277 |
| VASP | r2scan+rvv10 (spin) | 500 | Co4F12Fe2 | 11.601 | 12 | −161.04174 |  | 0.0587 |
| VASP | r2scan+rvv10 (spin) | 500 | Co4F12Fe2 | 11.601 | 12 | −161.10535 |  | 0.0433 |
| VASP | r2scan+rvv10 (spin) | 500 | Co8F24Fe4 | 11.601 | 13 | −322.23247 |  | 0.0517 |
| VASP | r2scan+rvv10 (spin) | 500 | Co4F12Fe2 | 11.601 | 15 | −161.00093 |  | 0.0144 |
| VASP | r2scan+rvv10 (spin) | 600 | Co4F12Fe2 | 11.601 | 18 | −161.37709 | −0.402 | 0.0334 |
